# Excerpts of the magnetic runs: MnSnOF6 (part 2 of 4)

These runs are our DFT code's, and start from VASP's structure. Unless another functional is named they are based on r²SCAN, with a Hubbard U where the polymorph has one.

The nominal charges in MnSnOF6 are Mn +4, Sn +4, O -2 and F -1.

Occupation-matrix control in r²SCAN+U, polymorph S5, Mn with 3 electrons: 12 of 12 starts converged, and the lowest 10 end within 1 meV an ion of each other
above lowest (eV an ion)  gap (eV)  moments (μB)
0.0000                    2.72      O |m| 0.56 to 0.56 Mn |m| 4.26 to 4.26

Our DFT code, U-ramping in r²SCAN+U, polymorph S5 (some columns)
ramp step   1: up U = 0.0000 eV  F+E_penalty+E_count = -61487.89615847 eV  (n_scf = 18, accepted)
ramp step   2: up U = 0.2500 eV  F+E_penalty+E_count = -61487.77487019 eV  (n_scf = 10, accepted)
ramp step   3: up U = 0.5000 eV  F+E_penalty+E_count = -61487.65596573 eV  (n_scf = 10, accepted)
ramp step   4: up U = 1.0000 eV  F+E_penalty+E_count = -61487.42498030 eV  (n_scf = 10, accepted)
ramp step   5: up U = 1.5000 eV  F+E_penalty+E_count = -61487.20259400 eV  (n_scf = 11, accepted)
ramp step   6: up U = 2.2500 eV  F+E_penalty+E_count = -61486.88397140 eV  (n_scf = 11, accepted)
ramp step   7: up U = 2.7100 eV  F+E_penalty+E_count = -61486.69683017 eV  (n_scf = 11, accepted)

The routes to the ground state at that U, polymorph S5. Each is named for its start, which the run is free to leave. The fillings tried have the nominal charge's count of electrons, or one within an electron of it. Where none of them beat the state that the search began with, an element's lowest filling is that state's
route                          E (eV)        gap (eV)  moments (μB)
lowest of all                  -61486.73565  2.735     O +0.56,+0.56,+0.56,+0.56 Mn -4.25,-4.25,+4.25,+4.25
each element's lowest filling  -61486.69683  2.717     O +0.56,+0.56,+0.56,+0.56 Mn +4.26,+4.26,+4.26,+4.26
Our code's search              -61486.73565  2.735     O +0.56,+0.56,+0.56,+0.56 Mn -4.25,-4.25,+4.25,+4.25
U-ramping                      -61486.69683  2.718     O +0.56,+0.56,+0.56,+0.56 Mn +4.26,+4.26,+4.26,+4.26

The state that goes on, after relaxation of the cell and atoms in r²SCAN+U+D4, polymorph S5
state      atoms  volume (Å³ an atom)  space group  E (eV)        gap (eV)  moments (μB)
filling 1  36     14.917               Pccm         -61488.55946  2.963     O +0.56,+0.56,+0.56,+0.56 Mn +4.28,+4.28,+4.28,+4.28

The primitive cell to which the supercells and wavevectors below refer, and its spins, polymorph S5
a =   8.0992   0.0002   0.0006  (Å; length 8.099)
b =   0.0002   8.1151  -0.0006  (Å; length 8.115)
c =   0.0006  -0.0006   8.1702  (Å; length 8.170)
element  fractional position   moment (μB)
O        0.0003 0.9264 0.2497  +0.56
O        0.0002 0.0742 0.7496  +0.56
Mn       0.2455 0.7514 0.4998  +4.28
Mn       0.7549 0.2493 0.4996  +4.28
Mn       0.7550 0.7515 0.9997  +4.28
Mn       0.2454 0.2492 0.9996  +4.28

Collinear spin orders in r²SCAN+U, polymorph S5, with each oxygen molecule as one spin at its centre: the lowest 14 of 22, each against parallel spins in its own supercell (rows of the matrix on the primitive cell)
supercell    spins         above parallel (meV a primitive cell)  gap (eV)
110/020/001  uddduuduuudd  -46.060                                3.04
200/010/001  uuduuddduddu  -41.115                                2.98
100/020/001  uddududuudud  -40.535                                2.98
100/010/001  uduudd        -34.116                                3.04
100/010/001  uuuudd        -33.936                                2.98
100/010/001  ududud        -33.427                                3.03
100/010/001  uuudud        -33.176                                2.97
100/010/001  ududdu        -33.128                                3.03
100/010/001  uuuddu        -32.910                                2.96
100/020/001  uuudduddduud  -32.837                                3.10
100/020/001  uuudduuuduud  -32.661                                3.02
100/010/001  uudddd        -31.245                                2.97
110/020/001  uuudduddduud  -28.823                                3.10
110/020/001  uuudduuuduud  -28.585                                3.02

The order that is called the lowest from here on, polymorph S5
uddduuduuudd in 110/020/001

Heisenberg fit, E = −Σ J s·s′ over pairs of unit spins within 7.0 Å, polymorph S5: 22 orders, rms energy 30.153 meV, rms miss of an order that is left out 0.278 meV
pair   distance (Å)  pairs a cell  J (meV)  error (meV)
Mn–Mn  5.66–5.67     2             -0.386   0.021
Mn–Mn  5.69–5.70     6             -0.481   0.008
Mn–Mn  5.74–5.75     4             -0.503   0.010
Mn–Mn  5.77–5.78     6             -0.651   0.009
Mn–Mn  5.80–5.81     6             -0.614   0.008
Mn–O   3.49–3.49     8             -1.956   0.012
Mn–O   6.73–6.73     8             -0.000   0.007
Mn–O   6.75–6.76     16            0.004    0.007
O–O    4.08–4.09     2             -0.063   0.023

Our DFT code, HSE06, polymorph S5, the lowest order, run in supercell 110/020/001
Crystal: 72 atoms, lattice volume = 1073.992 Å³
Magnetization: 0.0000 μB (308.0000 up, 308.0000 down)
Absolute magnetization: 47.8356 μB (∫|ρ↑−ρ↓|, with the PAW one-centre terms)
E sigma→0 (E₀):  -122754.323066 eV

Our DFT code, HSE06, polymorph S5, a rival (uduudd in 100/010/001), run in supercell 110/020/001
Crystal: 72 atoms, lattice volume = 1073.992 Å³
Magnetization: 0.0000 μB (308.0000 up, 308.0000 down)
Absolute magnetization: 47.9478 μB (∫|ρ↑−ρ↓|, with the PAW one-centre terms)
E sigma→0 (E₀):  -122754.277654 eV


Classical Monte Carlo on the fitted couplings, without anisotropy, polymorph S5. The order parameter m is the root of the spins' share in their strongest wavevector, and the other columns are the largest cell's. χ is from the net moment's mean square with nothing subtracted, so in a cell with a net moment it grows with the cell
T (K)  m, 384 spins  m, 1296 spins  m, 3072 spins  C (k_B a spin)  χ (μB/T a spin)  net moment / saturation  wavevector
3.87   0.887         0.881          0.878          1.15            0.0533           0.005                    0.5 0.5 0
5      0.852         0.843          0.838          1.27            0.0604           0.006                    0.5 0.5 0
6.36   0.804         0.793          0.787          1.15            0.0556           0.006                    0.5 0.5 0
8.44   0.722         0.702          0.695          1.19            0.059            0.008                    0.5 0.5 0
10.4   0.608         0.585          0.572          1.42            0.0576           0.009                    0.5 0.5 0
13.8   0.293         0.179          0.132          0.91            0.0717           0.011                    0.5 0.5 0.125
18.4   0.234         0.139          0.095          0.51            0.0669           0.012                    0.375 0.5 0
22.7   0.225         0.131          0.089          0.36            0.058            0.013                    0.375 0.5 0
30.1   0.223         0.128          0.086          0.20            0.0527           0.014                    0.25 0.5 0.75

Peaks in that Monte Carlo, polymorph S5
spins  peak of m's variance (K)  maximum of smoothed C (K)  its height (k_B a spin)
384    12.58                     11.2                       1.75
1296   12.59                     11.2                       1.83
3072   12.41                     12                         1.76
peak of m's variance for 8 sets of couplings drawn from the fit's errors, each cooled through half as many temperatures, 384 spins (K): 12.32, 12.45, 12.42, 12.59, 12.44, 12.31, 12.45, 12.54
their standard deviation (K): 0.1
m at the lowest temperature (0.817 K), from the smallest cell to the largest: 0.977, 0.976, 0.975
the largest cell's strongest wavevector at the 42 temperatures below the peak: 0.5 0.5 0 at 42
its highest m there: 0.975

The lowest order after its own relaxation in r²SCAN+U+D4, polymorph S5. A supercell has its own k-mesh, so this energy doesn't compare with the primitive cell's
state         atoms  volume (Å³ an atom)  space group  E (eV)         gap (eV)  moments (μB)
lowest order  72     14.88                Pccm         -122977.21443  3.042     O +0.56,-0.56,+0.56,-0.56,-0.56,+0.56,-0.56,+0.56 Mn -4.28,-4.28,+4.28,+4.28,+4.28,+4.28,-4.28,-4.28


Our DFT code, the lowest of the runs with spin–orbit coupling, polymorph S5. Fully relativistic potentials give this energy a zero of its own.
Magnetization: |M| = 0.0000 μB,  M = (-0.0000, -0.0000, +0.0000) μB
E sigma→0 (E₀):  -122880.506673 eV
--- Hubbard shell moments (per corrected site; Tr N in electrons; μ in μ_B) ---
  shell 0 (Mn): Tr N=5.1386  μ_S=(-4.7975, -0.0015, -0.0062)  μ_L=(-0.0001, +0.0000, -0.0000)  μ=(-4.7976, -0.0014, -0.0062)
  shell 1 (Mn): Tr N=5.1386  μ_S=(-4.7975, -0.0015, -0.0062)  μ_L=(-0.0001, +0.0000, -0.0000)  μ=(-4.7976, -0.0014, -0.0062)
  shell 2 (Mn): Tr N=5.1386  μ_S=(+4.7975, +0.0014, +0.0062)  μ_L=(+0.0001, +0.0000, +0.0000)  μ=(+4.7976, +0.0015, +0.0062)
  shell 3 (Mn): Tr N=5.1386  μ_S=(+4.7975, +0.0014, +0.0062)  μ_L=(+0.0001, +0.0000, +0.0000)  μ=(+4.7976, +0.0015, +0.0062)
  shell 4 (Mn): Tr N=5.1386  μ_S=(+4.7975, +0.0015, +0.0062)  μ_L=(+0.0001, -0.0000, +0.0000)  μ=(+4.7976, +0.0014, +0.0062)
  (the other shells' lines are left out)



Our DFT code, high-frequency dielectric tensor by linear response in HSE06, polymorph S5, and the hybrid's share of exact exchange
  2.059   -0.000    0.000
 -0.000    2.126   -0.000
  0.000   -0.000    2.063
3 / trace = 3 / 6.248 = 0.48

On the structure relaxed in r2SCAN+EpsX+D4, polymorph S5 (72 atoms, Pccm, 14.482 Å³ an atom). The gaps are between the points of a coarse k-mesh, and so are upper limits
method and order                E (eV)         gap (eV)  net moment (μB)  moments (μB)
r2SCAN+EpsX+D4, lowest order    -122927.1724   8.95      0.0              O +0.56,-0.56,+0.56,-0.56,-0.56,+0.56,-0.56,+0.56 Mn -4.34,-4.34,+4.34,+4.34,+4.34,+4.34,-4.34,-4.34
r2SCAN+EpsX+D4, parallel spins  -122927.10538  8.537     48.0             O +0.56,+0.56,+0.56,+0.56,+0.56,+0.56,+0.56,+0.56 Mn +4.34,+4.34,+4.34,+4.34,+4.34,+4.34,+4.34,+4.34
HSE06+D4, lowest order          -122761.22193  4.455     0.0              O +0.53,-0.53,+0.53,-0.53,-0.53,+0.53,-0.53,+0.53 Mn -4.27,-4.27,+4.27,+4.27,+4.27,+4.27,-4.27,-4.27

The lowest order's own cell after that relaxation, and its moments over 0.3 μB, polymorph S5
a =   0.0000  -0.0001  -8.0729  (Å; length 8.073)
b =   8.0258  -8.0468  -0.0001  (Å; length 11.365)
c =  -8.0258  -8.0468  -0.0000  (Å; length 11.365)
element  fractional position   moment (μB)
O        0.7503 0.0361 0.0359  +0.56
O        0.2503 0.4638 0.4636  -0.56
O        0.2503 0.0361 0.0359  +0.56
O        0.7503 0.4638 0.4636  -0.56
Mn       0.5003 0.2463 0.0012  -4.34
Mn       0.5003 0.7535 0.9982  -4.34
Mn       0.0003 0.5014 0.7461  +4.34
Mn       0.0003 0.4984 0.2533  +4.34
O        0.7503 0.5361 0.5359  -0.56
O        0.2503 0.9638 0.9636  +0.56
O        0.2503 0.5361 0.5359  -0.56
O        0.7503 0.9638 0.9636  +0.56
Mn       0.5003 0.7463 0.5012  +4.34
Mn       0.5003 0.2535 0.4982  +4.34
Mn       0.0003 0.0014 0.2461  -4.34
Mn       0.0003 0.9984 0.7533  -4.34

Starting structure, polymorph S6, as r²SCAN+rVV10 relaxed it
atoms  volume (Å³ an atom)
36     14.465

Our DFT code, linear response in r²SCAN+U, polymorph S6, in a first state, with U in = Mn 4.0 eV, cell repeated 1×1×1
Crystal: 36 atoms, lattice volume = 520.749 Å³
Mn (atom 28 and its equivalents): n₀ = 5.1340, χ₀ = -0.0282 eV⁻¹, χ = -0.0264 eV⁻¹, U = 2.531 eV

Mean energy of the shell's filled levels (eV), polymorph S6, and the U at which r²SCAN+U meets HSE06: U in + (HSE06 − at U in) / (at U in + 1 − at U in)
element  measured from                      HSE06  at U in  at U in + 1  U (eV)
Mn       the mean of the filled F p levels  2.89   1.251    0.722        0.9

Our DFT code, linear response in r²SCAN+U, polymorph S6, in the lowest state of an earlier search, with U in = Mn 0.9 eV, cell repeated 1×1×1
Crystal: 36 atoms, lattice volume = 520.749 Å³
Mn (atom 28 and its equivalents): n₀ = 5.1613, χ₀ = -0.0415 eV⁻¹, χ = -0.0364 eV⁻¹, U = 3.362 eV
Mn (atom 29 and its equivalents): n₀ = 5.1613, χ₀ = -0.0415 eV⁻¹, χ = -0.0364 eV⁻¹, U = 3.362 eV

Our DFT code, linear response in r²SCAN+U, polymorph S6, in the lowest state of an earlier search, with U in = Mn 3.36 eV, cell repeated 1×1×1
Crystal: 36 atoms, lattice volume = 520.749 Å³
Mn (atom 28 and its equivalents): n₀ = 5.1393, χ₀ = -0.0304 eV⁻¹, χ = -0.0281 eV⁻¹, U = 2.684 eV

Our DFT code, linear response in r²SCAN+U, polymorph S6, in the lowest state of the search below, with U in = Mn 2.68 eV, cell repeated 1×1×1
Crystal: 36 atoms, lattice volume = 520.749 Å³
Mn (atom 28 and its equivalents): n₀ = 5.1451, χ₀ = -0.0329 eV⁻¹, χ = -0.0301 eV⁻¹, U = 2.857 eV

U by element, polymorph S6. The U used comes from the state before the last search, as the mean over that element's sites, and the last column is how far it moves when recalculated in that search's lowest state
element  U used (eV)  from             change (eV)
Mn       2.68         linear response  0.18

Occupation-matrix control in r²SCAN+U, polymorph S6, Mn with 3 electrons: 12 of 12 starts converged, and the lowest 10 end within 1 meV an ion of each other
above lowest (eV an ion)  gap (eV)  moments (μB)
0.0000                    2.76      O |m| 0.56 to 0.56 Mn |m| 4.26 to 4.26

Our DFT code, U-ramping in r²SCAN+U, polymorph S6 (some columns)
ramp step   1: up U = 0.0000 eV  F+E_penalty+E_count = -61487.86050319 eV  (n_scf = 18, accepted)
ramp step   2: up U = 0.2500 eV  F+E_penalty+E_count = -61487.74024605 eV  (n_scf = 10, accepted)
ramp step   3: up U = 0.5000 eV  F+E_penalty+E_count = -61487.62234375 eV  (n_scf = 10, accepted)
ramp step   4: up U = 1.0000 eV  F+E_penalty+E_count = -61487.39328113 eV  (n_scf = 10, accepted)
ramp step   5: up U = 1.5000 eV  F+E_penalty+E_count = -61487.17271762 eV  (n_scf = 11, accepted)
ramp step   6: up U = 2.2500 eV  F+E_penalty+E_count = -61486.85666222 eV  (n_scf = 11, accepted)
ramp step   7: up U = 2.6800 eV  F+E_penalty+E_count = -61486.68293373 eV  (n_scf = 11, accepted)

The routes to the ground state at that U, polymorph S6. Each is named for its start, which the run is free to leave. The fillings tried have the nominal charge's count of electrons, or one within an electron of it. Where none of them beat the state that the search began with, an element's lowest filling is that state's
route                          E (eV)        gap (eV)  moments (μB)
lowest of all                  -61486.72171  2.774     O -0.56,-0.56,-0.56,-0.56 Mn +4.26,+4.26,+4.26,+4.26
each element's lowest filling  -61486.68293  2.757     O +0.56,+0.56,+0.56,+0.56 Mn +4.26,+4.26,+4.26,+4.26
Our code's search              -61486.72171  2.774     O -0.56,-0.56,-0.56,-0.56 Mn +4.26,+4.26,+4.26,+4.26
U-ramping                      -61486.68293  2.758     O +0.56,+0.56,+0.56,+0.56 Mn +4.26,+4.26,+4.26,+4.26

The state that goes on, after relaxation of the cell and atoms in r²SCAN+U+D4, polymorph S6
state      atoms  volume (Å³ an atom)  space group  E (eV)        gap (eV)  moments (μB)
filling 1  36     14.752               P4_222       -61488.56694  2.995     O +0.56,+0.56,+0.56,+0.56 Mn +4.28,+4.28,+4.28,+4.28

The primitive cell to which the supercells and wavevectors below refer, and its spins, polymorph S6
a =  -0.0004  -0.0007   8.0316  (Å; length 8.032)
b =   8.1311   0.0007  -0.0004  (Å; length 8.131)
c =   0.0007   8.1319  -0.0007  (Å; length 8.132)
element  fractional position   moment (μB)
O        0.9997 0.4263 0.5002  +0.56
O        0.4995 0.5002 0.5740  +0.56
Mn       0.7496 0.2533 0.2536  +4.28
Mn       0.7497 0.7472 0.7472  +4.28
Mn       0.2497 0.2533 0.7472  +4.28
Mn       0.2497 0.7470 0.2534  +4.28

Collinear spin orders in r²SCAN+U, polymorph S6, with each oxygen molecule as one spin at its centre: the lowest 14 of 18, each against parallel spins in its own supercell (rows of the matrix on the primitive cell)
supercell    spins         above parallel (meV a primitive cell)  gap (eV)
100/011/002  uudddddduuuu  -47.506                                3.13
100/010/002  uudddddduuuu  -42.673                                3.01
100/011/002  uuuddddduuuu  -42.425                                3.08
101/010/002  uuuddddduduu  -39.721                                3.09
101/010/002  uuuudddudduu  -37.856                                3.12
100/010/001  uudddd        -33.515                                3.01
100/010/001  ududud        -33.425                                3.01
100/010/001  uuudud        -33.282                                3.01
100/010/001  uduudd        -32.774                                3.01
100/010/001  uuuudd        -32.743                                3.00
100/011/002  uduuuuuddddd  -30.782                                3.12
100/011/002  uduudduddduu  -28.302                                3.11
100/011/002  uuuudduudduu  -28.235                                3.10
101/010/002  uuuduudduddd  -22.904                                3.08

The order that is called the lowest from here on, polymorph S6
uudddddduuuu in 100/011/002

Heisenberg fit, E = −Σ J s·s′ over pairs of unit spins within 7.0 Å, polymorph S6: 18 orders, rms energy 32.367 meV, rms miss of an order that is left out 0.098 meV
pair   distance (Å)  pairs a cell  J (meV)  error (meV)
Mn–Mn  5.68–5.68     10            -0.422   0.003
Mn–Mn  5.75–5.75     12            -0.581   0.002
Mn–Mn  5.82–5.82     2             -0.541   0.010
Mn–O   3.48–3.48     8             -2.111   0.005
Mn–O   6.66–6.66     8             0.014    0.005
Mn–O   6.75–6.75     16            0.001    0.002
O–O    4.01–4.02     2             -0.018   0.011

Our DFT code, HSE06, polymorph S6, the lowest order, run in supercell 100/011/002
Crystal: 72 atoms, lattice volume = 1062.126 Å³
Magnetization: 0.0000 μB (308.0000 up, 308.0000 down)
Absolute magnetization: 47.8288 μB (∫|ρ↑−ρ↓|, with the PAW one-centre terms)
E sigma→0 (E₀):  -122754.179051 eV

Our DFT code, HSE06, polymorph S6, a rival (uuuddddduuuu in 100/011/002), run in supercell 100/011/002
Crystal: 72 atoms, lattice volume = 1062.126 Å³
Magnetization: 10.0000 μB (313.0000 up, 303.0000 down)
Absolute magnetization: 47.8833 μB (∫|ρ↑−ρ↓|, with the PAW one-centre terms)
E sigma→0 (E₀):  -122754.166087 eV

That rival above the lowest order, polymorph S6. It is the closest among the orders that fit one supercell with the lowest, kept their moments before the hybrid and differ from it in the fitted pairs' alignments. The hybrid's difference is rounded to a hundredth of a meV
functional  meV a primitive cell
r²SCAN+U    5.081
HSE06       6.480
other orders that lie below that rival in r²SCAN+U and weren't run in HSE06: 1, the nearest within 4.833 meV of the lowest

Classical Monte Carlo on the fitted couplings, without anisotropy, polymorph S6. The order parameter m is the root of the spins' share in their strongest wavevector, and the other columns are the largest cell's. χ is from the net moment's mean square with nothing subtracted, so in a cell with a net moment it grows with the cell
T (K)  m, 384 spins  m, 1296 spins  m, 3072 spins  C (k_B a spin)  χ (μB/T a spin)  net moment / saturation  wavevector
4.09   0.893         0.887          0.883          0.91            0.0528           0.005                    0 0.5 0.5
5.06   0.864         0.856          0.853          0.98            0.0583           0.006                    0 0.5 0.5
6.71   0.814         0.803          0.798          1.00            0.0632           0.007                    0 0.5 0.5
8.91   0.734         0.718          0.708          1.48            0.0627           0.008                    0 0.5 0.5
11     0.638         0.610          0.602          1.58            0.0613           0.009                    0 0.5 0.5
14.6   0.325         0.219          0.151          1.11            0.0714           0.011                    0 0.5 0.5
19.4   0.234         0.142          0.098          0.57            0.0679           0.013                    0 0.5 0.375
24     0.228         0.133          0.090          0.39            0.0598           0.013                    0 0.375 0.5
31.8   0.223         0.129          0.087          0.25            0.048            0.014                    0 0.125 0.375

Peaks in that Monte Carlo, polymorph S6
spins  peak of m's variance (K)  maximum of smoothed C (K)  its height (k_B a spin)
384    13.71                     12.7                       1.75
1296   13.66                     12.7                       1.93
3072   13.57                     12.7                       1.82
peak of m's variance for 8 sets of couplings drawn from the fit's errors, each cooled through half as many temperatures, 384 spins (K): 14.07, 14.15, 14.14, 14.12, 14.06, 14.1, 14.04, 14.11
their standard deviation (K): 0.04
m at the lowest temperature (0.803 K), from the smallest cell to the largest: 0.980, 0.979, 0.978
the largest cell's strongest wavevector at the 43 temperatures below the peak: 0 0.5 0.5 at 43
its highest m there: 0.978

The lowest order after its own relaxation in r²SCAN+U+D4, polymorph S6. A supercell has its own k-mesh, so this energy doesn't compare with the primitive cell's
state         atoms  volume (Å³ an atom)  space group  E (eV)         gap (eV)  moments (μB)
lowest order  72     14.733               P4_222       -122977.23009  3.124     O +0.56,+0.56,+0.56,+0.56,-0.56,-0.56,-0.56,-0.56 Mn -4.28,-4.28,-4.28,-4.28,+4.28,+4.28,+4.28,+4.28


Our DFT code, the lowest of the runs with spin–orbit coupling, polymorph S6. Fully relativistic potentials give this energy a zero of its own.
Magnetization: |M| = 0.0000 μB,  M = (+0.0000, -0.0000, -0.0000) μB
E sigma→0 (E₀):  -122880.491290 eV
--- Hubbard shell moments (per corrected site; Tr N in electrons; μ in μ_B) ---
  shell 0 (Mn): Tr N=5.1392  μ_S=(+0.0000, -0.0000, -4.7980)  μ_L=(-0.0000, +0.0000, -0.0001)  μ=(+0.0000, -0.0000, -4.7982)
  shell 1 (Mn): Tr N=5.1392  μ_S=(-0.0000, +0.0000, -4.7981)  μ_L=(+0.0000, -0.0000, -0.0001)  μ=(-0.0000, +0.0000, -4.7982)
  shell 2 (Mn): Tr N=5.1392  μ_S=(-0.0000, -0.0000, -4.7981)  μ_L=(+0.0000, +0.0000, -0.0001)  μ=(-0.0000, -0.0000, -4.7982)
  shell 3 (Mn): Tr N=5.1392  μ_S=(+0.0000, +0.0000, -4.7980)  μ_L=(-0.0000, -0.0000, -0.0001)  μ=(+0.0000, +0.0000, -4.7982)
  shell 4 (Mn): Tr N=5.1392  μ_S=(-0.0000, +0.0000, +4.7980)  μ_L=(+0.0000, -0.0000, +0.0001)  μ=(-0.0000, +0.0000, +4.7982)
  (the other shells' lines are left out)



Our DFT code, high-frequency dielectric tensor by linear response in HSE06, polymorph S6, and the hybrid's share of exact exchange
  2.107    0.000   -0.000
  0.000    2.107   -0.000
 -0.000   -0.000    2.069
3 / trace = 3 / 6.283 = 0.477

On the structure relaxed in r2SCAN+EpsX+D4, polymorph S6 (72 atoms, P4_222, 14.438 Å³ an atom). The gaps are between the points of a coarse k-mesh, and so are upper limits
method and order                E (eV)         gap (eV)  net moment (μB)  moments (μB)
r2SCAN+EpsX+D4, lowest order    -122927.40569  8.93      0.0              O +0.56,+0.56,+0.56,+0.56,-0.56,-0.56,-0.56,-0.56 Mn -4.34,-4.34,-4.34,-4.34,+4.34,+4.34,+4.34,+4.34
r2SCAN+EpsX+D4, parallel spins  -122927.33859  8.525     48.0             O +0.56,+0.56,+0.56,+0.56,+0.56,+0.56,+0.56,+0.56 Mn +4.34,+4.34,+4.34,+4.34,+4.34,+4.34,+4.34,+4.34
HSE06+D4, lowest order          -122761.18544  4.533     0.0              O +0.53,+0.53,+0.53,+0.53,-0.53,-0.53,-0.53,-0.53 Mn -4.27,-4.27,-4.27,-4.27,+4.27,+4.27,+4.27,+4.27

The lowest order's own cell after that relaxation, and its moments over 0.3 μB, polymorph S6
a =  -0.0000   0.0000  -7.9942  (Å; length 7.994)
b =   8.0634  -8.0634   0.0000  (Å; length 11.403)
c =  -8.0633  -8.0633   0.0000  (Å; length 11.403)
element  fractional position   moment (μB)
O        0.0003 0.4639 0.0358  +0.56
O        0.5003 0.4639 0.9637  +0.56
O        0.0003 0.5360 0.9637  +0.56
O        0.5003 0.5360 0.0358  +0.56
Mn       0.2503 0.4999 0.2460  -4.34
Mn       0.2503 0.4999 0.7535  -4.34
Mn       0.7503 0.2537 0.9997  -4.34
Mn       0.7503 0.7461 0.9997  -4.34
O        0.0003 0.9639 0.5358  -0.56
O        0.5003 0.9639 0.4637  -0.56
O        0.0003 0.0360 0.4637  -0.56
O        0.5003 0.0360 0.5358  -0.56
Mn       0.2503 0.9999 0.7460  +4.34
Mn       0.2503 0.9999 0.2535  +4.34
Mn       0.7503 0.7537 0.4997  +4.34
Mn       0.7503 0.2461 0.4997  +4.34

Starting structure, polymorph S62, as r²SCAN+rVV10 relaxed it
atoms  volume (Å³ an atom)
36     16.214

Our DFT code, linear response in r²SCAN+U, polymorph S62, in a first state, with U in = Mn 4.0 eV, cell repeated 1×1×1
Crystal: 36 atoms, lattice volume = 583.717 Å³
Mn (atom 28 and its equivalents): n₀ = 5.1429, χ₀ = -0.0287 eV⁻¹, χ = -0.0269 eV⁻¹, U = 2.445 eV
Mn (atom 29 and its equivalents): n₀ = 5.1420, χ₀ = -0.0287 eV⁻¹, χ = -0.0268 eV⁻¹, U = 2.420 eV
Mn (atom 30 and its equivalents): n₀ = 5.1432, χ₀ = -0.0291 eV⁻¹, χ = -0.0271 eV⁻¹, U = 2.498 eV
Mn (atom 31 and its equivalents): n₀ = 5.1405, χ₀ = -0.0285 eV⁻¹, χ = -0.0266 eV⁻¹, U = 2.396 eV

Mean energy of the shell's filled levels (eV), polymorph S62, and the U at which r²SCAN+U meets HSE06: U in + (HSE06 − at U in) / (at U in + 1 − at U in)
element  measured from                      HSE06  at U in  at U in + 1  U (eV)
Mn       the mean of the filled F p levels  2.942  1.28     0.75         0.87

Our DFT code, linear response in r²SCAN+U, polymorph S62, in the lowest state of an earlier search, with U in = Mn 0.87 eV, cell repeated 1×1×1
Crystal: 36 atoms, lattice volume = 583.717 Å³
Mn (atom 28 and its equivalents): n₀ = 5.1727, χ₀ = -0.0420 eV⁻¹, χ = -0.0370 eV⁻¹, U = 3.238 eV
Mn (atom 29 and its equivalents): n₀ = 5.1722, χ₀ = -0.0418 eV⁻¹, χ = -0.0369 eV⁻¹, U = 3.189 eV
Mn (atom 30 and its equivalents): n₀ = 5.1730, χ₀ = -0.0425 eV⁻¹, χ = -0.0373 eV⁻¹, U = 3.294 eV
Mn (atom 31 and its equivalents): n₀ = 5.1707, χ₀ = -0.0415 eV⁻¹, χ = -0.0367 eV⁻¹, U = 3.168 eV

Our DFT code, linear response in r²SCAN+U, polymorph S62, in the lowest state of an earlier search, with U in = Mn 3.22 eV, cell repeated 1×1×1
Crystal: 36 atoms, lattice volume = 583.717 Å³
Mn (atom 28 and its equivalents): n₀ = 5.1499, χ₀ = -0.0314 eV⁻¹, χ = -0.0290 eV⁻¹, U = 2.622 eV
Mn (atom 29 and its equivalents): n₀ = 5.1491, χ₀ = -0.0313 eV⁻¹, χ = -0.0290 eV⁻¹, U = 2.594 eV
Mn (atom 30 and its equivalents): n₀ = 5.1502, χ₀ = -0.0317 eV⁻¹, χ = -0.0293 eV⁻¹, U = 2.677 eV
Mn (atom 31 and its equivalents): n₀ = 5.1475, χ₀ = -0.0311 eV⁻¹, χ = -0.0288 eV⁻¹, U = 2.571 eV

Our DFT code, linear response in r²SCAN+U, polymorph S62, in the lowest state of the search below, with U in = Mn 2.62 eV, cell repeated 1×1×1
Crystal: 36 atoms, lattice volume = 583.717 Å³
Mn (atom 28 and its equivalents): n₀ = 5.1555, χ₀ = -0.0336 eV⁻¹, χ = -0.0308 eV⁻¹, U = 2.767 eV
Mn (atom 29 and its equivalents): n₀ = 5.1547, χ₀ = -0.0336 eV⁻¹, χ = -0.0307 eV⁻¹, U = 2.734 eV
Mn (atom 30 and its equivalents): n₀ = 5.1558, χ₀ = -0.0341 eV⁻¹, χ = -0.0311 eV⁻¹, U = 2.823 eV
Mn (atom 31 and its equivalents): n₀ = 5.1532, χ₀ = -0.0333 eV⁻¹, χ = -0.0305 eV⁻¹, U = 2.712 eV

U by element, polymorph S62. The U used comes from the state before the last search, as the mean over that element's sites, and the last column is how far it moves when recalculated in that search's lowest state
element  U used (eV)  from             change (eV)
Mn       2.62         linear response  0.14

Occupation-matrix control in r²SCAN+U, polymorph S62, Mn with 3 electrons: 12 of 12 starts converged, and the lowest 10 end within 1 meV an ion of each other
above lowest (eV an ion)  gap (eV)  moments (μB)
0.0000                    3.05      O |m| 0.56 to 0.59 Mn |m| 4.22 to 4.24

Our DFT code, U-ramping in r²SCAN+U, polymorph S62 (some columns)
ramp step   1: up U = 0.0000 eV  F+E_penalty+E_count = -61487.60385119 eV  (n_scf = 20, accepted)
ramp step   2: up U = 0.2500 eV  F+E_penalty+E_count = -61487.48194048 eV  (n_scf = 10, accepted)
ramp step   3: up U = 0.5000 eV  F+E_penalty+E_count = -61487.36236449 eV  (n_scf = 10, accepted)
ramp step   4: up U = 1.0000 eV  F+E_penalty+E_count = -61487.12990541 eV  (n_scf = 11, accepted)
ramp step   5: up U = 1.5000 eV  F+E_penalty+E_count = -61486.90589805 eV  (n_scf = 11, accepted)
ramp step   6: up U = 2.2500 eV  F+E_penalty+E_count = -61486.58463189 eV  (n_scf = 11, accepted)
ramp step   7: up U = 2.6200 eV  F+E_penalty+E_count = -61486.43225698 eV  (n_scf = 10, accepted)

The routes to the ground state at that U, polymorph S62. Each is named for its start, which the run is free to leave. The fillings tried have the nominal charge's count of electrons, or one within an electron of it. Where none of them beat the state that the search began with, an element's lowest filling is that state's
route                          E (eV)        gap (eV)  moments (μB)
lowest of all                  -61486.44526  3.145     O +0.56,+0.56,+0.59,+0.59 Mn +4.24,-4.22,-4.23,+4.24
each element's lowest filling  -61486.43226  3.054     O +0.56,+0.56,+0.58,+0.59 Mn +4.24,+4.22,+4.23,+4.24
Our code's search              -61486.44526  3.145     O +0.56,+0.56,+0.59,+0.59 Mn +4.24,-4.22,-4.23,+4.24
U-ramping                      -61486.43226  3.055     O +0.56,+0.56,+0.58,+0.59 Mn +4.24,+4.22,+4.23,+4.24

The state that goes on, after relaxation of the cell and atoms in r²SCAN+U+D4, polymorph S62
state      atoms  volume (Å³ an atom)  space group  E (eV)        gap (eV)  moments (μB)
filling 1  36     16.463               P1           -61488.12313  3.034     O +0.56,+0.56,+0.58,+0.58 Mn +4.26,+4.25,+4.26,+4.27

The primitive cell to which the supercells and wavevectors below refer, and its spins, polymorph S62
a =   6.6298   0.0001  -0.0237  (Å; length 6.630)
b =  -0.0021   8.1237  -0.0003  (Å; length 8.124)
c =  -0.5590  -0.0034  11.0060  (Å; length 11.020)
element  fractional position   moment (μB)
O        0.5991 0.0199 0.9729  +0.56
O        0.6062 0.5018 0.9682  +0.56
Mn       0.4465 0.2587 0.6807  +4.26
Mn       0.5426 0.7589 0.3227  +4.25
Mn       0.0181 0.7585 0.8186  +4.26
Mn       0.0205 0.2589 0.1852  +4.27

Collinear spin orders in r²SCAN+U, polymorph S62, with each oxygen molecule as one spin at its centre: the lowest 14 of 32, each against parallel spins in its own supercell (rows of the matrix on the primitive cell)
supercell    spins         above parallel (meV a primitive cell)  gap (eV)
100/010/001  ududdu        -12.602                                3.25
100/010/001  uuuddu        -10.820                                3.16
200/010/001  uuududdddudu  -9.956                                 3.16
200/010/001  uudududdudud  -9.883                                 3.16
200/010/001  ududuuuddudd  -9.385                                 3.25
200/010/001  uuduuddduddu  -8.944                                 3.16
100/010/001  uudduu        -8.506                                 3.16
100/010/001  uduudu        -8.188                                 3.16
100/010/001  udddud        -8.111                                 3.17
100/010/001  ududud        -8.013                                 3.24
100/010/001  udduuu        -7.813                                 3.17
100/010/001  ududdd        -7.744                                 3.17
200/010/001  uuudduddduud  -7.719                                 3.16
101/011/002  uudddddduuuu  -7.698                                 3.22
